# HSE06 in a strained film for S1: LiGaPdI4

Its self-consistent runs, the preliminary ones and those for corrections included. Energies and band edges depend on the cutoff and k-points, and different programs and functionals share no zero. A gap that is reported also takes in k-points off these meshes
| Program | Functional | Cutoff (eV) | Cell | Å³/atom | k-points | Energy (eV) | Band edges on its mesh (eV) | Pressure (GPa) | Largest force (eV/Å) |
| --- | --- | --- | --- | --- | --- | --- | --- | --- | --- |
| Our DFT code | r2scan+rvv10 | 500 | Li4Pd4Ga4I16 | 30.768 | 12 | −164347.25229 | 6.2451 7.0378 | −0.277 | 0.0006 |
| Our DFT code | r2scan+rvv10 | 500 | Li4Pd4Ga4I16 | 31.206 | 12 | −164347.21877 | 6.0591 6.8608 | −0.515 | 0.0019 |
| Our DFT code | r2scan+rvv10 | 500 | Li4Pd4Ga4I16 | 31.077 | 12 | −164347.23378 | 6.1161 6.9245 | −0.449 | 0.0000 |
| Our DFT code | r2scan+rvv10 | 500 | Li4Pd4Ga4I16 | 30.640 | 12 | −164347.25871 | 6.3021 7.0977 | −0.202 | 0.0019 |
| Our DFT code | r2scan+rvv10 | 500 | Li4Pd4Ga4I16 | 30.896 | 12 | −164347.23987 | 6.1869 6.9775 | −0.347 | 0.0023 |
| Our DFT code | hse06 | 500 | Li4Pd4Ga4I16 | 30.768 | 3 | −164154.56338 | 5.9153 7.1453 |  |  |
| Our DFT code | hse06 (U for its start only) | 500 | Li4Pd4Ga4I16 | 30.768 | 3 | −164154.56753 | 5.9153 7.1453 |  |  |
| Our DFT code | r2scan+rvv10 | 500 | Li4Pd4Ga4I16 | 30.640 | 9 | −164347.25859 | 6.3021 7.0977 |  |  |
| Our DFT code | r2scan+rvv10 | 500 | Li4Pd4Ga4I16 | 30.768 | 9 | −164347.25225 | 6.2451 7.0378 |  |  |
| Our DFT code | r2scan+rvv10 | 500 | Li4Pd4Ga4I16 | 30.896 | 9 | −164347.23980 | 6.1869 6.9774 |  |  |
| Our DFT code | hse06 | 500 | Li4Pd4Ga4I16 | 30.640 | 3 | −164154.55133 | 5.9692 7.1902 |  |  |
| Our DFT code | hse06 | 500 | Li4Pd4Ga4I16 | 30.768 | 3 | −164154.56761 | 5.9088 7.1287 |  |  |
| Our DFT code | hse06 | 500 | Li4Pd4Ga4I16 | 30.896 | 3 | −164154.57733 | 5.8475 7.0666 |  |  |
